# Phonons of S1 in DFT: ZrBClO3

Calculated with VASP (r²SCAN+rVV10) and phonopy.

## The displacements

| Run | Atom | Displacement (Å) | Energy above the undisplaced cell (meV) | Restoring force over displacement (eV/Å²) | Electronic steps |
| --- | --- | --- | --- | --- | --- |
| 1 | B 1 | −0.0118 −0.0103 −0.0124 | 4.62 | 22.458 | 10 |
| 2 | B 1 | −0.0118 0.0103 0.0124 | 11.09 | 54.662 | 10 |
| 3 | O 17 | −0.0118 −0.0103 −0.0124 | 7.76 | 36.456 | 10 |
| 4 | O 17 | 0.0118 −0.0103 0.0124 | 2.78 | 13.316 | 10 |
| 5 | O 17 | −0.0118 0.0103 0.0124 | 3.47 | 16.874 | 10 |
| 6 | O 25 | −0.0118 −0.0103 −0.0124 | 8.61 | 44.235 | 10 |
| 7 | O 25 | −0.0118 0.0103 0.0124 | 1.81 | 8.029 | 10 |
| 8 | Cl 65 | −0.0118 −0.0103 −0.0124 | 1.37 | 6.065 | 10 |
| 9 | Cl 65 | −0.0118 0.0103 0.0124 | 0.48 | 2.305 | 10 |
| 10 | Zr 81 | −0.0118 −0.0103 −0.0124 | 4.21 | 21.866 | 10 |
| 11 | Zr 81 | −0.0118 0.0103 0.0124 | 5.43 | 24.984 | 10 |
| 12 | B 1 | 0.0118 0.0103 0.0124 | 4.44 | 21.961 | 10 |
| 13 | B 1 | 0.0118 −0.0103 −0.0124 | 10.99 | 54.945 | 10 |
| 14 | O 17 | 0.0118 0.0103 0.0124 | 7.49 | 38.968 | 10 |
| 15 | O 17 | −0.0118 0.0103 −0.0124 | 2.87 | 14.047 | 10 |
| 16 | O 17 | 0.0118 −0.0103 −0.0124 | 3.43 | 16.761 | 10 |
| 17 | O 25 | 0.0118 0.0103 0.0124 | 8.86 | 42.265 | 10 |
| 18 | O 25 | 0.0118 −0.0103 −0.0124 | 1.53 | 7.785 | 10 |
| 19 | Cl 65 | 0.0118 0.0103 0.0124 | 1.24 | 6.103 | 10 |
| 20 | Cl 65 | 0.0118 −0.0103 −0.0124 | 0.62 | 2.327 | 10 |
| 21 | Zr 81 | 0.0118 0.0103 0.0124 | 4.82 | 22.348 | 10 |
| 22 | Zr 81 | 0.0118 −0.0103 −0.0124 | 4.61 | 24.240 | 10 |

## The run that the report quotes

```
DAV:   4    -0.115698067535E+04   -0.96360E-02   -0.22412E-01  1216   0.194E+00    0.790E-01
DAV:   5    -0.115696374318E+04    0.16932E-01   -0.55618E-02  1232   0.950E-01    0.212E-01
DAV:   6    -0.115696430439E+04   -0.56121E-03   -0.67658E-03  1184   0.206E-01    0.104E-01
DAV:   7    -0.115696425683E+04    0.47559E-04   -0.84187E-04  1304   0.787E-02    0.445E-02
DAV:   8    -0.115696423838E+04    0.18445E-04   -0.57307E-05  1176   0.303E-02    0.203E-02
DAV:   9    -0.115696424066E+04   -0.22810E-05   -0.39447E-05  1128   0.161E-02    0.488E-03
DAV:  10    -0.115696423948E+04    0.11800E-05   -0.21414E-06   632   0.576E-03
   1 F= -.11569642E+04 E0= -.11569642E+04  d E =-.596519E-14
```

```
  FREE ENERGIE OF THE ION-ELECTRON SYSTEM (eV)
  ---------------------------------------------------
  free  energy   TOTEN  =     -1156.96423948 eV

  energy  without entropy=    -1156.96423948  energy(sigma->0) =    -1156.96423948
 POSITION                                       TOTAL-FORCE (eV/Angst)
 -----------------------------------------------------------------------------------
     -1.49152     -1.59521      8.89390         0.002080     -0.001657      0.004890
     -8.77344     -1.59521      1.20129         0.000440      0.001704      0.007897
     -1.49152     -7.97603      1.20129        -0.000909     -0.012563      0.006150
     -1.49152     -1.59521      1.20129        -0.004970      0.019608      0.009735
     -9.43134      1.59521      5.04759        -0.292304     -0.039903     -0.441423
     -2.14943      1.59521     12.74021        -0.008483      0.001554     -0.005208
     -2.14943      1.59521      5.04759        -0.001727      0.000054      0.001877
     -2.14943     -4.78562      5.04759        -0.003313     -0.000069      0.005741
      2.14943     -7.97603      2.64502         0.013240     -0.010017      0.010833
     -5.13248     -7.97603     -5.04759         0.015611      0.011250      0.014483
     -5.13248     -7.97603      2.64502         0.001653     -0.001082     -0.003520
     -5.13248     -1.59521      2.64502         0.001052      0.001054     -0.002633
     -5.79039     -4.78562     -1.20129         0.003784     -0.000402     -0.013564
      1.49152     -4.78562      6.49133        -0.006774      0.000393      0.004118
     -5.79039      1.59521      6.49133         0.009304     -0.005558     -0.020761
     -5.79039     -4.78562      6.49133        -0.004272      0.001236      0.000831
     -9.92501      0.47180      4.41745        -0.078478     -0.065809     -0.125190
     -2.64309      0.47180     12.11007         0.013795      0.018914      0.000641
     -2.64309      0.47180      4.41745         0.011550      0.013136     -0.001126
     -2.64309     -5.90902      4.41745         0.012753      0.013946     -0.002534
      2.64309     -6.85262      3.27516        -0.018310     -0.005920     -0.002147
     -4.63882     -6.85262     -4.41745        -0.025113     -0.030814     -0.008684
     -4.63882     -6.85262      3.27516        -0.011254     -0.012392      0.001029
     -4.63882     -0.47180      3.27516        -0.010779     -0.014143      0.001891
     -1.46209     -4.79594     -1.52609         0.523130      0.067099      0.851056
     -1.45031    -11.16644     -1.51364        -0.003364     -0.000682     -0.010853
     -8.73222     -4.78562     -1.51364        -0.007981     -0.000025     -0.017707
     -1.45031     -4.78562      6.17897        -0.007406     -0.000003     -0.021967
     -5.83160     -1.59521      9.20626        -0.000413      0.004114      0.005741
     -5.83160      4.78562      9.20626        -0.003393     -0.004803      0.001180
      1.45031     -1.59521      9.20626         0.007478      0.000312      0.019003
     -5.83160     -1.59521      1.51364         0.007773     -0.000305      0.018256
     -0.99786     -0.47180      8.26376        -0.012674     -0.012217     -0.001839
     -8.27977     -0.47180      0.57115        -0.010904     -0.013893     -0.003415
     -0.99786     -6.85262      0.57115        -0.007045      0.016435     -0.002411
     -0.99786     -0.47180      0.57115        -0.013722     -0.027404     -0.000234
      2.64309     -9.09943      3.27516        -0.020973      0.029526     -0.006178
      2.64309     -2.71861      3.27516        -0.020032      0.004513     -0.003315
      2.64309     -2.71861     10.96778        -0.011335      0.014071      0.002191
     -4.63882     -2.71861      3.27516        -0.010806      0.012501      0.000829
     -6.28405     -3.66221     -0.57115         0.010273     -0.011732      0.004428
      0.99786     -3.66221      7.12147         0.013474     -0.015182     -0.000742
     -6.28405      2.71861      7.12147        -0.021360     -0.032858      0.002104
     -6.28405     -3.66221      7.12147         0.012685     -0.012877      0.001278
     -2.19065     -1.59521     10.02528         0.008443      0.003796     -0.021656
     -9.47256     -1.59521      2.33266         0.009485     -0.004849     -0.025491
     -2.19065     -7.97603      2.33266         0.008541      0.002334     -0.020324
     -2.19065     -1.59521      2.33266         0.011368     -0.003339     -0.024717
     -0.99786     -2.71861      8.26376        -0.011674      0.014322     -0.002502
     -8.27977     -2.71861      0.57115        -0.011918      0.011763     -0.002690
     -0.99786     -9.09943      0.57115        -0.013439      0.023175     -0.000277
     -0.99786     -2.71861      0.57115        -0.011228     -0.027462     -0.014517
     -9.92501      2.71861      4.41745        -0.033936      0.057541     -0.065022
     -9.92501     -3.66221      4.41745         0.013759     -0.022781      0.001031
     -9.92501     -3.66221     -3.27516         0.011541     -0.013355     -0.000951
     -2.64309     -3.66221      4.41745         0.012819     -0.013717     -0.002706
     -6.28405     -5.90902     -0.57115         0.009847      0.012204      0.004457
      0.99786     -5.90902      7.12147         0.013889      0.014630     -0.000802
     -6.28405      0.47180      7.12147        -0.010818      0.035743      0.006029
     -6.28405     -5.90902      7.12147         0.012180      0.009917      0.001250
     -5.09127     -4.78562     -2.33266        -0.017559      0.000764      0.027573
      2.19065     -4.78562      5.35995        -0.007098     -0.000247      0.010464
     -5.09127      1.59521      5.35995        -0.012782      0.000746      0.032032
     -5.09127     -4.78562      5.35995        -0.004299     -0.000233      0.012989
     -0.42923     -1.59521     12.74220         0.005350     -0.000602      0.011418
     -7.71114     -1.59521      5.04959         0.006687     -0.002405      0.011008
     -0.42923     -7.97603      5.04959        -0.001777      0.000289      0.004007
     -0.42923     -1.59521      5.04959        -0.002090     -0.000300      0.003785
     -3.21173     -4.78562      8.89589         0.002110      0.000340     -0.001805
     -3.21173      1.59521      8.89589        -0.002440     -0.000065      0.005176
      4.07018     -4.78562      8.89589         0.000450     -0.000106      0.006119
     -3.21173     -4.78562      1.20328         0.014356      0.000611     -0.002892
     -6.85269     -4.78562     -5.04959        -0.007172     -0.000150     -0.010600
      0.42923     -4.78562      2.64303        -0.023528      0.000199     -0.035963
     -6.85269      1.59521      2.64303         0.003905      0.000089     -0.005867
     -6.85269     -4.78562      2.64303         0.001911     -0.000079     -0.004717
     -4.07018     -1.59521     -1.20328        -0.001699      0.001266     -0.002546
     -4.07018     -7.97603     -1.20328        -0.003483     -0.001544     -0.001786
    -11.35209     -1.59521     -1.20328        -0.002762     -0.000901     -0.004553
     -4.07018     -1.59521      6.48934        -0.001601      0.000806     -0.005228
     -4.33427     -4.78562     -4.12388         0.049692     -0.009006     -0.006132
      2.94765     -4.78562      3.56873         0.021386      0.001487     -0.018094
     -4.33427      1.59521      3.56873         0.002669     -0.000132     -0.035897
     -4.33427     -4.78562      3.56873        -0.002668      0.000242     -0.018191
     -6.58860     -1.59521     -0.27757        -0.003405     -0.001178     -0.025471
      0.69331     -1.59521      7.41504        -0.000772      0.001150     -0.026742
     -6.58860      4.78562      7.41504         0.006036      0.028999     -0.028168
     -6.58860     -1.59521      7.41504        -0.001329     -0.022655     -0.031872
     -2.94765     -1.59521     11.81649        -0.004123     -0.040595      0.026487
    -10.22956     -1.59521      4.12388         0.000068      0.055113      0.030998
     -2.94765     -7.97603      4.12388        -0.003463     -0.001726      0.027969
     -2.94765     -1.59521      4.12388        -0.005124      0.001687      0.031110
     -0.69331     -4.78562      7.97019        -0.000072     -0.000298      0.033800
     -7.97522     -4.78562      0.27757         0.007800      0.000231      0.024547
     -0.69331    -11.16644      0.27757         0.004475      0.002865      0.027355
     -0.69331     -4.78562      0.27757        -0.078489     -0.013691     -0.172159
 -----------------------------------------------------------------------------------
    total drift:                                0.000421      0.000161      0.000158
```

## Frequencies at the wave vectors that the supercell holds, in THz

(0.000, 0.500, 0.500): 1.20 1.20 1.92 1.92 3.23 3.23 3.27 3.27 3.34 3.34 3.43 3.43 3.76 3.76 4.74 4.74 4.99 4.99 5.34 5.34 5.52 5.52 6.14 6.14 6.59 6.59 6.82 6.82 7.61 7.61 7.81 7.81 8.29 8.29 8.35 8.35 8.93 8.93 9.58 9.58 10.80 10.80 10.81 10.81 13.24 13.24 13.64 13.64 16.87 16.87 18.28 18.28 19.72 19.72 19.81 19.81 22.07 22.07 23.12 23.12 32.05 32.05 32.31 32.31 34.04 34.04 35.44 35.44 41.49 41.49 43.92 43.92

(0.500, 0.000, 0.500): 2.26 2.26 2.70 2.70 2.97 2.97 3.17 3.17 3.48 3.48 3.84 3.84 4.60 4.60 4.71 4.71 5.15 5.15 5.36 5.36 5.96 5.96 6.83 6.83 6.90 6.90 6.96 6.96 7.05 7.05 7.80 7.80 8.08 8.08 8.47 8.47 8.79 8.79 9.67 9.67 10.96 10.96 11.80 11.80 12.40 12.40 14.40 14.40 17.90 17.90 17.97 17.97 19.56 19.56 19.88 19.88 21.96 21.96 22.52 22.52 31.94 31.94 31.97 31.97 35.73 35.73 35.86 35.86 40.92 40.92 43.62 43.62

(0.500, 0.500, 0.000): 2.58 2.58 2.58 2.58 3.17 3.17 3.17 3.17 3.85 3.85 3.85 3.85 4.48 4.48 4.48 4.48 5.46 5.46 5.46 5.46 6.00 6.00 6.00 6.00 6.89 6.89 6.89 6.89 7.55 7.55 7.55 7.55 8.15 8.15 8.15 8.15 9.37 9.37 9.37 9.37 11.26 11.26 11.26 11.26 13.58 13.58 13.58 13.58 17.93 17.93 17.93 17.93 19.77 19.77 19.77 19.77 22.23 22.23 22.23 22.23 31.91 31.91 31.91 31.91 35.80 35.80 35.80 35.80 42.11 42.11 42.11 42.11
